# Inelastic neutron scattering: Rb3Li2Tl2Ag2Sb9O27, polymorph S6

The nominal charges in Rb3Li2Tl2Ag2Sb9O27 are Rb +1, Li +1, Tl +1, Ag +1, Sb +5 and O -2.

Inelastic neutron scattering of polymorph S6: peaks of a powder's coherent one-phonon spectrum at 20 K, from the learned potential's phonons, averaged over Q from 2 to 10 1/Å
A peak is a bin, 1.31 meV wide, that stands over three combined standard errors above the dip between it and any higher one. The search starts after the first bin that lies wholly above 0.1 THz, and at most the ten highest are listed.
| Energy (meV) | THz | S (fm² per meV and atom) | Standard error of S over ten batches of directions |
| --- | --- | --- | --- |
| 3.3 | 0.79 | 0.1069 | ±0.0026 |
| 7.2 | 1.74 | 0.1083 | ±0.0008 |
| 25.5 | 6.17 | 0.0279 | ±0.0005 |
| 30.7 | 7.43 | 0.0478 | ±0.0009 |
| 37.3 | 9.01 | 0.0418 | ±0.0009 |
| 42.5 | 10.28 | 0.0303 | ±0.0006 |
| 47.7 | 11.54 | 0.0289 | ±0.0002 |
| 55.6 | 13.44 | 0.0316 | ±0.0007 |
| 64.7 | 15.65 | 0.0323 | ±0.0003 |
| 76.5 | 18.50 | 0.0399 | ±0.0007 |

Limits and warnings
The bars cover the sampling alone. Incoherent scattering, absorption, scattering by several phonons and the modes' widths are left out, as is which Q and E an instrument can reach.
With the force constants interpolated between the supercell's own wave vectors, S6 has imaginary modes down to 0.57i THz, which are left out of any sum that meets them. At q = (−1/12, 1/6, 1/12) in the conventional cell's reciprocal axes, interpolation gives 0.57i THz, and a supercell that holds that wave vector gives 0.42 THz. So that mode is an artefact of the interpolation. False softness tends to overstate the atoms' thermal motion, and makes other values that hang on the lowest modes less sure.
For Tl in S6 54% of the rms force isn't harmonic at 300 K, so that element's motion is rough from there.
No separate long-range electric term is added to the phonons, so the splitting of longitudinal from transverse optical modes is missing at Γ and rough near it.

Wall time and hardware
The phonons, the pair distributions and the neutron spectra together, in the learned potential, for S6 (45 atoms in the cell): 84 s on one H100 and 20 CPU cores, both shared with up to five other calculations.
